# A search for surface states for S1: K3CrB2O6

Its self-consistent runs, the preliminary ones and those for corrections included. Energies and band edges depend on the cutoff and k-points, and different programs and functionals share no zero. A gap that is reported also takes in k-points off these meshes
| Program | Functional | Cutoff (eV) | Cell | Å³/atom | k-points | Energy (eV) | Band edges on its mesh (eV) | Pressure (GPa) | Largest force (eV/Å) |
| --- | --- | --- | --- | --- | --- | --- | --- | --- | --- |
| Our DFT code | r2scan+rvv10 (spin) | 500 | K6Cr2B4O12 | 13.269 | 17 | −23484.98559 | 6.1361 9.4174 | 0.116 | 0.0770 |
| Our DFT code | r2scan+rvv10 (spin) | 500 | K6Cr2B4O12 | 13.269 | 48 | −23484.98564 | 6.1390 9.4174 | 0.116 | 0.0770 |
| Our DFT code | r2scan+rvv10 (spin) | 500 | K6Cr2B4O12 | 13.269 | 48 | −23484.98564 | 6.1390 9.4174 |  |  |
| Our DFT code | r2scan+rvv10 (spin) | 500 | K18O36Cr6B12 | 26.676 | 5 | −70448.75814 |  | −0.434 | 2.0636 |
| Our DFT code | r2scan+rvv10 (spin) | 500 | K6Cr2B4O12 | 13.269 | 23 | −23484.98557 | 6.1361 9.4174 | 0.116 | 0.0770 |
| Our DFT code | r2scan+rvv10 (spin) | 500 | K18O36Cr6B12 | 26.676 | 26 | −70448.77829 |  | −0.429 | 2.0006 |
| Our DFT code | r2scan+rvv10 (spin) | 500 | K6Cr2B4O12 | 13.269 | 314 | −23484.98560 | 6.1387 9.4174 | 0.116 | 0.0770 |
| Our DFT code | r2scan+rvv10 (spin) | 500 | B8K12O24Cr4 | 24.857 | 5 | −46965.62018 | 1.8024 3.8290 | −0.138 | 0.3527 |
| Our DFT code | r2scan+rvv10 (spin) | 500 | B8K12O24Cr4 | 24.857 | 7 | −46965.62027 | 1.8024 3.8290 | −0.138 | 0.3527 |
| Our DFT code | r2scan+rvv10 (spin) | 500 | K6Cr2B4O12 | 13.269 | 19 | −23484.98563 | 6.1361 9.4174 | 0.116 | 0.0770 |
| Our DFT code | r2scan+rvv10 (spin) | 500 | O36K18B12Cr6 | 25.441 | 5 | −70447.11605 |  | −0.504 | 3.3392 |
| Our DFT code | r2scan+rvv10 (spin) | 500 | K6Cr2B4O12 | 13.269 | 23 | −23484.98561 | 6.1361 9.4174 | 0.116 | 0.0770 |
| Our DFT code | r2scan+rvv10 (spin) | 500 | O36K18B12Cr6 | 25.441 | 28 | −70447.12136 |  | −0.502 | 3.3403 |
| Our DFT code | r2scan+rvv10 (spin) | 500 | K6Cr2B4O12 | 13.269 | 352 | −23484.98561 | 6.1387 9.4174 | 0.116 | 0.0770 |
| Our DFT code | r2scan+rvv10 (spin) | 500 | O36K18B12Cr6 | 23.769 | 7 | −70447.31788 |  | −0.187 | 2.1097 |
| Our DFT code | r2scan+rvv10 (spin) | 500 | K6Cr2B4O12 | 13.269 | 26 | −23484.98564 | 6.1363 9.4174 | 0.116 | 0.0770 |
| Our DFT code | r2scan+rvv10 (spin) | 500 | O36K18B12Cr6 | 23.769 | 28 | −70447.30001 |  | −0.183 | 2.0351 |
| Our DFT code | r2scan+rvv10 (spin) | 500 | K6Cr2B4O12 | 13.269 | 298 | −23484.98561 | 6.1387 9.4174 | 0.116 | 0.0770 |
| Our DFT code | r2scan+rvv10 (spin) | 500 | B12K18O36Cr6 | 20.994 | 5 | −70450.70142 | 2.6934 4.7250 | 0.020 | 0.1726 |
| Our DFT code | r2scan+rvv10 (spin) | 500 | B12K18O36Cr6 | 20.994 | 7 | −70450.70154 | 2.6921 4.7250 | 0.020 | 0.1726 |
| Our DFT code | r2scan+rvv10 (spin) | 500 | K6Cr2B4O12 | 13.269 | 11 | −23484.98563 | 6.1361 9.4174 | 0.116 | 0.0770 |
